# Phonons of ZrF4 in DFT: Zr2Ti2Mn3Fe2Sn3F44

Calculated with VASP (r²SCAN+rVV10) and phonopy.

## The displacements

| Run | Atom | Displacement (Å) | Energy above the undisplaced cell (meV) | Restoring force over displacement (eV/Å²) | Electronic steps |
| --- | --- | --- | --- | --- | --- |
| 1 | F 1 | 0.0143 0.0000 0.0140 | 1.97 | 7.949 | 10 |
| 2 | F 1 | 0.0000 0.0143 0.0140 | 2.63 | 11.814 | 10 |
| 3 | F 3 | 0.0143 0.0000 0.0140 | 1.46 | 4.598 | 10 |
| 4 | F 3 | 0.0000 0.0143 0.0140 | 2.40 | 9.699 | 10 |
| 5 | F 3 | 0.0000 −0.0143 0.0140 | 2.19 | 8.623 | 10 |
| 6 | F 5 | 0.0143 0.0000 0.0140 | 1.26 | 5.152 | 10 |
| 7 | F 5 | 0.0000 0.0143 0.0140 | 2.10 | 9.616 | 10 |
| 8 | F 5 | 0.0000 −0.0143 0.0140 | 2.14 | 9.576 | 10 |
| 9 | F 13 | 0.0143 0.0000 0.0140 | 1.94 | 7.911 | 10 |
| 10 | F 13 | 0.0000 0.0143 0.0140 | 2.17 | 9.033 | 10 |
| 11 | F 17 | 0.0143 0.0000 0.0140 | 2.73 | 11.724 | 10 |
| 12 | F 17 | 0.0000 0.0143 0.0140 | 1.90 | 7.523 | 10 |
| 13 | F 37 | 0.0143 0.0000 0.0140 | 2.36 | 9.525 | 10 |
| 14 | F 37 | 0.0000 0.0143 0.0140 | 2.56 | 10.989 | 10 |
| 15 | Zr 65 | 0.0143 0.0000 0.0140 | 5.72 | 26.350 | 10 |
| 16 | Zr 65 | 0.0000 0.0143 0.0140 | 5.77 | 27.023 | 10 |
| 17 | Zr 65 | 0.0000 −0.0143 0.0140 | 5.84 | 27.068 | 10 |
| 18 | F 1 | −0.0143 0.0000 −0.0140 | 1.94 | 7.919 | 10 |
| 19 | F 1 | 0.0000 −0.0143 −0.0140 | 2.67 | 11.077 | 10 |
| 20 | F 3 | −0.0143 0.0000 −0.0140 | 1.13 | 4.716 | 10 |
| 21 | F 3 | 0.0000 −0.0143 −0.0140 | 2.28 | 10.095 | 10 |
| 22 | F 3 | 0.0000 0.0143 −0.0140 | 2.02 | 8.784 | 10 |
| 23 | F 5 | −0.0143 0.0000 −0.0140 | 1.50 | 5.006 | 10 |
| 24 | F 5 | 0.0000 −0.0143 −0.0140 | 2.40 | 9.258 | 10 |
| 25 | F 5 | 0.0000 0.0143 −0.0140 | 2.42 | 9.573 | 10 |
| 26 | F 13 | −0.0143 0.0000 −0.0140 | 1.88 | 7.631 | 10 |
| 27 | F 13 | 0.0000 −0.0143 −0.0140 | 2.12 | 8.854 | 10 |
| 28 | F 17 | −0.0143 0.0000 −0.0140 | 2.84 | 12.490 | 10 |
| 29 | F 17 | 0.0000 −0.0143 −0.0140 | 1.81 | 7.393 | 10 |
| 30 | F 37 | −0.0143 0.0000 −0.0140 | 2.19 | 9.612 | 10 |
| 31 | F 37 | 0.0000 −0.0143 −0.0140 | 2.56 | 10.977 | 10 |
| 32 | Zr 65 | −0.0143 0.0000 −0.0140 | 5.50 | 26.152 | 10 |
| 33 | Zr 65 | 0.0000 −0.0143 −0.0140 | 5.74 | 26.955 | 10 |
| 34 | Zr 65 | 0.0000 0.0143 −0.0140 | 5.65 | 26.785 | 10 |

## The run that the report quotes

```
DAV:   4    -0.896207986472E+03   -0.10518E-02   -0.94404E-02  1184   0.140E+00    0.414E-01
DAV:   5    -0.896204570290E+03    0.34162E-02   -0.22198E-02  1160   0.614E-01    0.155E-01
DAV:   6    -0.896204373654E+03    0.19664E-03   -0.25219E-03  1160   0.180E-01    0.785E-02
DAV:   7    -0.896204260460E+03    0.11319E-03   -0.19870E-04  1248   0.666E-02    0.255E-02
DAV:   8    -0.896204250536E+03    0.99234E-05   -0.95574E-05  1168   0.348E-02    0.752E-03
DAV:   9    -0.896204245777E+03    0.47595E-05   -0.60554E-06   672   0.143E-02    0.313E-03
DAV:  10    -0.896204245801E+03   -0.24018E-07   -0.30013E-06   624   0.517E-03
   1 F= -.89620425E+03 E0= -.89620425E+03  d E =-.174555E-20
```

```
  FREE ENERGIE OF THE ION-ELECTRON SYSTEM (eV)
  ---------------------------------------------------
  free  energy   TOTEN  =      -896.20424580 eV

  energy  without entropy=     -896.20424580  energy(sigma->0) =     -896.20424580
 POSITION                                       TOTAL-FORCE (eV/Angst)
 -----------------------------------------------------------------------------------
      6.23633      1.33866     19.25487        -0.002149      0.004555      0.006375
      6.23633      1.33866     11.55292         0.003998      0.021360     -0.015808
      1.66535     -0.47117     13.93404        -0.015135     -0.012108     -0.002430
      1.66535     -0.47117      6.23209        -0.003613      0.000245     -0.005576
      5.53686     -3.44737      9.32110         0.000673     -0.011166      0.010016
      5.53686     -3.44737     17.02304        -0.006228      0.019141     -0.002052
      6.21670      0.47117     16.87375         0.000901     -0.021598      0.004184
      6.21670      0.47117      9.17180         0.008902      0.010101      0.001796
      4.43468     -5.53686      9.93377         0.001255     -0.000338     -0.008835
      4.43468      2.34519      9.93377         0.002561      0.007068     -0.015453
      7.41088     -1.66535     13.02278        -0.001725     -0.016353      0.031263
      7.41088     -1.66535     20.72472         0.000210      0.006131      0.004742
      3.94102     -0.00000      5.38971         0.000472      0.002754     -0.002888
      3.94102     -0.00000     13.09166         0.022021     -0.043043      0.043683
      3.44737     -2.34519     13.17207         0.004666     -0.020757      0.025882
      3.44737      5.53686     13.17207         0.000066     -0.000022      0.009603
      3.64827      1.29988     15.40389        -0.001099     -0.004262      0.014904
      3.64827      1.29988      7.70195         0.002644      0.000133     -0.004520
      5.53686     -3.44737     13.78474        -0.002081     -0.126788      0.020515
      5.53686      4.43468     13.78474        -0.003456      0.011299     -0.011113
      0.00000      3.94103      6.16321         0.009350      0.009387      0.001998
      0.00000     -3.94102      6.16321        -0.019929     -0.005262      0.005866
      2.34519      3.44737      6.08280         0.006678      0.002460     -0.009652
      2.34519      3.44737     13.78474        -0.003690      0.011570     -0.010659
      3.44737     -2.34519      9.93377        -0.016665     -0.006471     -0.014938
      3.44737      5.53686      9.93377         0.015890      0.002434     -0.016920
      0.00000     -3.94102      9.24069        -0.002306      0.003641     -0.005305
      0.00000      3.94102      9.24069         0.001474     -0.000722      0.000225
      4.23378     -1.29988      7.70195        -0.003325      0.003209     -0.010089
      4.23378     -1.29988     15.40389        -0.037533     -0.009767      0.053678
      0.47117      1.66535      5.32083         0.016610     -0.004214      0.006371
      0.47117      1.66535     13.02278        -0.020363     -0.000027      0.005504
      4.43468     -5.53686     13.17207         0.013471      0.014277      0.012492
      4.43468      2.34519     13.17207        -0.001181      0.013389      0.011354
      6.21670     -7.41088     13.93404         0.007754      0.011135     -0.008719
      6.21670      0.47117     13.93404        -0.011520     -0.045009     -0.007630
      1.55678     -2.51136      7.70195        -0.011582      0.000415      0.000188
      1.55678      5.37069      7.70195        -0.000834     -0.000110     -0.000283
      6.58217     -4.23378     11.55292        -0.000657      0.000875      0.017032
      6.58217      3.64827     11.55292         0.003258      0.008052     -0.010939
      1.33866     -6.23633      7.70195         0.001109      0.001836      0.006215
      1.33866      1.64572      7.70195         0.006059      0.001590     -0.000913
      1.29988     -3.64827     11.55292        -0.002107     -0.000488      0.000149
      1.29988      4.23378     11.55292        -0.002987     -0.001002     -0.000060
      5.37069     -1.55678     11.55292         0.001635      0.000974      0.059667
      5.37069      6.32527     11.55292        -0.000104      0.007151     -0.020521
      2.34519     -4.43468      9.32110         0.000509     -0.000908      0.011451
      2.34519      3.44737      9.32110         0.002900      0.004742      0.009462
      6.32527      2.51136     15.40389         0.007454      0.003508      0.017147
      6.32527     -5.37069     15.40389         0.002188      0.008545     -0.016551
      7.41088     -1.66535     10.08307         0.018111      0.000292     -0.011996
      7.41088     -1.66535     17.78501        -0.016051      0.009324     -0.013697
      6.54339      6.23633     15.40389        -0.001887     -0.000846     -0.009075
      6.54339     -1.64572     15.40389         0.036521     -0.028367      0.046599
      3.94102      0.00000     17.71613         0.011495     -0.012600     -0.002299
      3.94102     -0.00000     10.01418        -0.010181      0.008891     -0.007963
      0.47117      1.66535      2.38112         0.002459     -0.004106     -0.008531
      0.47117      1.66535     10.08307        -0.004873     -0.005609     -0.006092
      2.51136     -6.32527     11.55292         0.002955     -0.005903      0.000603
      2.51136      1.55678     11.55292        -0.005212     -0.001606     -0.010124
      1.66535     -0.47117      9.17180        -0.010198     -0.003183      0.005235
      1.66535      7.41088      9.17180        -0.001819     -0.000994      0.005406
      1.64572     -1.33866     11.55292        -0.001854     -0.008544     -0.000057
      1.64572     -1.33866      3.85097         0.003823     -0.005534     -0.001015
      5.38163     -1.43932     13.64499        -0.040130      0.395817     -0.375404
      5.38163      6.45704     13.63101        -0.004581     -0.011642      0.016214
      2.50042     -6.45704      9.47483        -0.005331      0.007942     -0.006182
      2.50042      1.42501      9.47483         0.014687     -0.015010      0.020166
      5.38163     -1.42501      9.47483        -0.004871      0.007187      0.084611
      5.38163     -1.42501     17.17677        -0.009594      0.022363      0.113669
      6.45704     -5.38163     13.32580         0.041948     -0.072851     -0.018632
      6.45704      2.50042     13.32580        -0.022962     -0.068469      0.006566
      2.50042      1.42501      5.92907        -0.020636     -0.013949     -0.002366
      2.50042      1.42501     13.63101         0.068527     -0.046692     -0.027853
      1.42501     -2.50042     13.32580        -0.025471      0.003833     -0.002101
      1.42501     -2.50042      5.62385         0.008011      0.006737     -0.008841
      1.42501     -2.50042      9.78004         0.028356     -0.002978      0.005571
      1.42501      5.38163      9.78004        -0.031572     -0.001386      0.004943
      6.45704      2.50042     17.48199         0.002607      0.020459     -0.024901
      6.45704      2.50042      9.78004         0.003289     -0.034140      0.037639
 -----------------------------------------------------------------------------------
    total drift:                               -0.000400     -0.001377     -0.001348
```

## Frequencies at the wave vectors that the supercell holds, in THz

(0.500, 0.500, 0.500): 3.19 3.19 3.46 3.46 3.63 3.63 3.73 3.73 3.77 3.77 4.10 4.10 4.18 4.18 4.34 4.34 4.55 4.55 4.71 4.71 4.88 4.88 4.96 4.96 5.12 5.12 5.45 5.45 5.47 5.47 5.61 5.61 6.18 6.18 6.23 6.23 6.27 6.27 6.56 6.56 6.87 6.87 7.07 7.07 7.24 7.24 7.42 7.42 7.66 7.66 7.97 7.97 8.02 8.02 8.29 8.29 8.43 8.43 8.92 8.92 9.09 9.09 9.22 9.22 9.43 9.43 9.52 9.52 9.53 9.53 9.76 9.76 10.23 10.23 10.72 10.72 11.08 11.08 11.42 11.42 11.62 11.62 11.68 11.68 12.05 12.05 12.13 12.13 12.38 12.38 12.39 12.39 12.58 12.58 12.61 12.61 13.21 13.21 13.34 13.34 13.50 13.50 13.73 13.73 14.15 14.15 14.27 14.27 14.87 14.87 14.93 14.93 18.35 18.35 18.85 18.85 18.92 18.92 19.59 19.59
